# More states and competing phases in DFT: Si3SnHgSe9

DFT here is VASP in r²SCAN+rVV10.

Sn2Se3, as DFT relaxed it:
Pnma; a 9.302, b 3.983, c 14.541, α 90.0, β 90.0, γ 90.0
Sn 4c 0.162 0.250 0.949
Sn 4c 0.516 0.250 0.160
Se 4c 0.021 0.250 0.110
Se 4c 0.662 0.250 0.990
Se 4c 0.292 0.250 0.787
Sn has 4 or 6 Se at 2.64–3.33 Å.

The relaxation of Sn2Se3 on the coarser k-mesh, printed by the script:
step   energy/eV  volume/Å³  force/(eV/Å)  pressure/GPa  cycles
   1  -373.25913    566.831        0.0682        -0.712      16
   2  -373.31171    555.557         0.068        -0.369      12
   3  -373.36352    542.253        0.0484         0.023      13
   4  -373.36958     536.39        0.0363         0.134      11
   5  -373.37415    538.778        0.0081          0.03      15

VASP's OSZICAR for Sn2Se3, on the final 6×3×2 k-mesh:
       N       E                     dE             d eps       ncg     rms          rms(c)
DAV:   1    -0.373415732365E+03   -0.37342E+03   -0.44588E+00  6096   0.172E+01    0.228E+00
DAV:   2    -0.373419555822E+03   -0.38235E-02   -0.53618E-01  6768   0.798E+00    0.166E+00
DAV:   3    -0.373448898229E+03   -0.29342E-01   -0.22027E-01  6904   0.268E+00    0.669E-01
DAV:   4    -0.373448508505E+03    0.38972E-03   -0.26930E-02  6328   0.209E+00    0.348E-01
DAV:   5    -0.373447019981E+03    0.14885E-02   -0.97721E-03  6720   0.698E-01    0.166E-01
DAV:   6    -0.373448055651E+03   -0.10357E-02   -0.76844E-04  6096   0.282E-01    0.408E-02
DAV:   7    -0.373447712245E+03    0.34341E-03   -0.16165E-04  5784   0.161E-01    0.110E-02
DAV:   8    -0.373447740501E+03   -0.28257E-04   -0.70405E-06  3064   0.850E-02    0.670E-03
DAV:   9    -0.373447667332E+03    0.73169E-04   -0.11868E-05  3208   0.313E-02    0.246E-03
DAV:  10    -0.373447673927E+03   -0.65949E-05   -0.42995E-06  2944   0.521E-02    0.109E-03
DAV:  11    -0.373447682249E+03   -0.83222E-05   -0.26842E-06  2944   0.255E-02    0.624E-04
DAV:  12    -0.373447671569E+03    0.10680E-04   -0.25455E-06  2848   0.343E-02    0.114E-03
DAV:  13    -0.373447674572E+03   -0.30030E-05   -0.20352E-06  2752   0.260E-02
   1 F= -.37344767E+03 E0= -.37344767E+03  d E =-.948692E-16

SiSn2Se4, as DFT relaxed it:
P21/c; a 8.625, b 7.366, c 13.327, α 90.0, β 109.0, γ 90.0
Si 4e 0.204 0.755 0.649
Sn 4e 0.560 0.625 0.862
Sn 4e 0.054 0.634 0.870
Se 4e 0.931 0.776 0.557
Se 4e 0.277 0.515 0.269
Se 4e 0.745 0.513 0.262
Se 4e 0.364 0.717 0.042
Si has 4 Se at 2.27–2.29 Å; Sn has 3 or 5 Se at 2.78–3.08 Å.

The relaxation of SiSn2Se4 on the coarser k-mesh, printed by the script:
step   energy/eV  volume/Å³  force/(eV/Å)  pressure/GPa  cycles
   1  -469.22898    845.413        0.1163        -0.551      14
   2  -469.29161    828.611        0.1183        -0.289      11
   3  -469.36047    815.665        0.0785        -0.142      10
   4  -469.39314    803.377        0.0322        -0.002      10
   5   -469.3957     800.39        0.0093         0.015      12

VASP's OSZICAR for SiSn2Se4, on the final 3×3×2 k-mesh:
       N       E                     dE             d eps       ncg     rms          rms(c)
DAV:   1    -0.469518226934E+03   -0.46952E+03   -0.59857E+00  3808   0.138E+01    0.318E+00
DAV:   2    -0.469504740328E+03    0.13487E-01   -0.53639E-01  4544   0.528E+00    0.241E+00
DAV:   3    -0.469545155680E+03   -0.40415E-01   -0.28816E-01  4440   0.162E+00    0.547E-01
DAV:   4    -0.469540418618E+03    0.47371E-02   -0.54460E-02  4184   0.114E+00    0.300E-01
DAV:   5    -0.469540625476E+03   -0.20686E-03   -0.80890E-03  4256   0.480E-01    0.820E-02
DAV:   6    -0.469540139452E+03    0.48602E-03   -0.98594E-04  4296   0.180E-01    0.460E-02
DAV:   7    -0.469539666319E+03    0.47313E-03   -0.22234E-04  3672   0.907E-02    0.117E-02
DAV:   8    -0.469539614371E+03    0.51948E-04   -0.67930E-06  1984   0.369E-02    0.377E-03
DAV:   9    -0.469539550736E+03    0.63635E-04   -0.70527E-06  1984   0.498E-02    0.170E-03
DAV:  10    -0.469539549850E+03    0.88577E-06   -0.64447E-06  1840   0.427E-02
   1 F= -.46953955E+03 E0= -.46953955E+03  d E =-.966898E-13

SiHg4Se6, as DFT relaxed it:
Cc; a 12.893, b 7.453, c 12.824, α 90.0, β 109.8, γ 90.0
Si 4a 0.909 0.763 0.603
Hg 4a 0.471 0.802 0.691
Hg 4a 0.855 0.963 0.844
Hg 4a 0.159 0.387 0.038
Hg 4a 0.173 0.918 0.866
Se 4a 0.782 0.747 0.230
Se 4a 0.485 0.508 0.555
Se 4a 0.225 0.749 0.061
Se 4a 0.483 0.223 0.789
Se 4a 0.667 0.766 0.847
Se 4a 0.451 0.019 0.517
Si has 4 Se at 2.25–2.28 Å; Hg has 4 Se at 2.60–2.86 Å.

The relaxation of SiHg4Se6 on the coarser k-mesh, printed by the script:
step   energy/eV  volume/Å³  force/(eV/Å)  pressure/GPa  cycles
   1  -583.34154    598.718        0.0866        -0.802      10
   2  -583.38551    586.822        0.0914        -0.205      11
   3  -583.41761    583.609        0.0686        -0.007      17
   4  -583.41655     582.08        0.0999         0.046      16
   5  -583.42344    581.979        0.0381         0.147      15
   6  -583.42528    582.775        0.0296         0.026      13
   7  -583.87284    582.775        0.0873        -0.185       8
   8  -583.85954    571.197        0.0876         0.518      18
   9  -583.89074    579.835        0.0332        -0.033      15

VASP's OSZICAR for SiHg4Se6, on the final 4×4×2 k-mesh:
       N       E                     dE             d eps       ncg     rms          rms(c)
DAV:   1    -0.583941831289E+03   -0.58394E+03   -0.42227E+00  5640   0.131E+01    0.448E+00
DAV:   2    -0.583889299529E+03    0.52532E-01   -0.32566E-01  6000   0.370E+00    0.261E+00
DAV:   3    -0.583890363507E+03   -0.10640E-02   -0.66244E-02  6312   0.115E+00    0.881E-01
DAV:   4    -0.583890733674E+03   -0.37017E-03   -0.63758E-03  5992   0.563E-01    0.459E-01
DAV:   5    -0.583890811516E+03   -0.77843E-04   -0.11031E-03  5368   0.113E-01    0.189E-01
DAV:   6    -0.583890730596E+03    0.80920E-04   -0.39685E-04  6048   0.154E-01    0.549E-02
DAV:   7    -0.583890735426E+03   -0.48300E-05   -0.57755E-05  4480   0.307E-02
   1 F= -.58389074E+03 E0= -.58389074E+03  d E =-.891439E-14
